# A swap for F1-1: Sr2SnB12O21

Its self-consistent runs, the preliminary ones and those for corrections included. Energies and band edges depend on the cutoff and k-points, and different programs and functionals share no zero. A gap that is reported also takes in k-points off these meshes
| Program | Functional | Cutoff (eV) | Cell | Å³/atom | k-points | Energy (eV) | Band edges on its mesh (eV) | Pressure (GPa) | Largest force (eV/Å) |
| --- | --- | --- | --- | --- | --- | --- | --- | --- | --- |
| Our DFT code | r2scan+rvv10 | 500 | Sr2Sn1B12O21 | 8.417 | 19 | −26997.44477 | 8.0632 13.2472 | −0.161 | 0.0753 |
| Our DFT code | r2scan+rvv10 | 500 | Sr2Sn1B12O21 | 8.415 | 19 | −26997.44590 | 8.0810 13.2634 | −0.006 | 0.0046 |
| Our DFT code | r2scan+rvv10 | 500 | Sr2Sn1B12O21 | 8.415 | 74 | −26997.44587 | 8.0995 13.1554 | −0.006 | 0.0046 |
| Our DFT code | r2scan+rvv10 | 500 | Sr6Sn3B36O63 | 8.415 | 6 | −80992.42043 | 8.1323 13.3170 | 0.048 | 0.0117 |
| Our DFT code | r2scan+rvv10 (spin) | 500 | Sr6Sn3B36O63 | 8.415 | 6 | −80992.42043 | 8.1323 13.3170 | 0.049 | 0.0117 |
| Our DFT code | r2scan+rvv10 | 500 | Sr6Sn3B36O63 | 8.415 | 6 | −80992.41303 | 8.1584 13.2504 | 0.032 | 0.0220 |
| Our DFT code | r2scan+rvv10 (spin) | 500 | Sr6Sn3B36O63 | 8.415 | 6 | −80992.41303 | 8.1584 13.2504 | 0.032 | 0.0220 |
| Our DFT code | r2scan+rvv10 | 500 | Sr6Sn3B36O63 | 8.415 | 6 | −80992.28940 | 8.2397 13.2241 | 0.152 | 0.0119 |
| Our DFT code | r2scan+rvv10 (spin) | 500 | Sr6Sn3B36O63 | 8.415 | 6 | −80992.28940 | 8.2397 13.2241 | 0.153 | 0.0119 |
| Our DFT code | r2scan+rvv10 | 500 | Sr2Sn1B12O21 | 8.415 | 28 | −26997.44590 | 8.1040 13.2037 | −0.006 | 0.0046 |
| Our DFT code | r2scan+rvv10 | 500 | Sr2Sn1B12O21 | 8.415 | 19 | −26997.44590 | 8.0810 13.2634 |  |  |
| Our DFT code | r2scan+rvv10 | 500 | Sr2Sn1B12O21 | 8.415 | 14 | −26997.44592 | 8.0886 13.1549 | −0.006 | 0.0046 |
| Our DFT code | r2scan+rvv10 | 500 | Sr6Sn3B36O63 | 8.415 | 10 | −80992.42046 | 8.1230 13.3246 | 0.049 | 0.0116 |
| Our DFT code | r2scan+rvv10 | 500 | Sr6Sn3B36O63 | 8.415 | 10 | −80992.41305 | 8.1304 13.2756 | 0.032 | 0.0219 |
| Our DFT code | r2scan+rvv10 | 500 | Sr6Sn3B36O63 | 8.415 | 10 | −80992.28943 | 8.2163 13.2502 | 0.153 | 0.0119 |
| Our DFT code | r2scan+rvv10 | 500 | Sr6Sn3B36O63 | 8.415 | 6 | −80992.33743 | 8.0862 13.1408 | −0.015 | 0.0109 |
| Our DFT code | r2scan+rvv10 | 500 | Sr6Sn3B36O63 | 8.415 | 10 | −80992.33734 | 8.1020 13.1909 | −0.014 | 0.0109 |
| Our DFT code | r2scan+rvv10 | 500 | Sr6Sn3B36O63 | 8.415 | 6 | −80981.38089 | 10.2399 11.8351 | 3.894 | 0.0180 |
| Our DFT code | r2scan+rvv10 (spin) | 500 | Sr6Sn3B36O63 | 8.415 | 6 | −80981.38089 | 10.2399 11.8351 | 3.894 | 0.0180 |
| Our DFT code | r2scan+rvv10 | 500 | Sr6B36Sn3O63 | 8.415 | 6 | −80981.24125 | 8.2136 13.0354 | 5.963 | 0.0123 |
| Our DFT code | r2scan+rvv10 (spin) | 500 | Sr6B36Sn3O63 | 8.415 | 6 | −80981.24125 | 8.2136 13.0354 | 5.963 | 0.0123 |
| Our DFT code | r2scan+rvv10 | 500 | B36Sr6Sn3O63 | 8.415 | 6 | −80981.53675 | 8.2707 12.8203 | 6.600 | 0.0070 |
| Our DFT code | r2scan+rvv10 (spin) | 500 | B36Sr6Sn3O63 | 8.415 | 6 | −80981.53675 | 8.2708 12.8203 | 6.600 | 0.0069 |
| Our DFT code | r2scan+rvv10 | 500 | B36Sr6Sn3O63 | 8.415 | 10 | −80981.53669 | 8.2563 12.8511 | 6.601 | 0.0069 |
| Our DFT code | r2scan+rvv10 | 500 | Sr6Sn3B36O63 | 8.415 | 6 | −80992.33772 | 8.0887 13.1533 | −0.008 | 0.0077 |
